# Thermoelectric transport: Tl2GaRhF6, polymorph S6

The nominal charges in Tl2GaRhF6 are Tl +1, Ga +1, Rh +3 and F -1.

Seebeck coefficient from the bands alone at 300 K, by net doping, for S6 with a gap of 2.66 eV, in μV/K (VASP, r²SCAN without spin–orbit coupling; BoltzTraP2; ± is the largest change with a tenth of the k-points left out)
| State | Carriers | 10¹⁸ per cm³ | 10¹⁹ | 10²⁰ | 10¹⁹, with the rate following the density of states |
| --- | --- | --- | --- | --- | --- |
| S6 | electrons (too heavy for band transport) | −620 | −422 ± 3 | −230 | −365 |

Flat bands
The holes of S6 have a mass over 30, so a band's Seebeck coefficient doesn't apply to them.

No power factor or zT
Neither is given for holes and electrons, since their scattering wasn't calculated.
